# A search under pressure: Cs3K4Hg9Au2Cl27

DFT here is VASP in r²SCAN+rVV10.

S70 at 5 GPa, as DFT relaxed it:
P1; a 8.704, b 8.711, c 14.861, α 106.8, β 90.7, γ 93.3
Cs 0.447 0.663 0.327
Cs 0.850 0.997 0.902
Cs 0.761 0.722 0.657
K 0.250 0.083 0.177
K 0.052 0.556 0.040
K 0.980 0.263 0.741
K 0.637 0.196 0.482
Hg 0.465 0.349 0.786
Hg 0.763 0.263 0.198
Hg 0.525 0.373 0.024
Hg 0.662 0.818 0.109
Hg 0.210 0.447 0.527
Hg 0.945 0.654 0.333
Hg 0.111 0.031 0.466
Hg 0.390 0.849 0.908
Hg 0.331 0.923 0.646
Au 0.170 0.633 0.780
Au 0.938 0.142 0.326
Cl 0.158 0.733 0.490
Cl 0.573 0.081 0.050
Cl 0.754 0.939 0.317
Cl 0.329 0.056 0.380
Cl 0.980 0.266 0.107
Cl 0.390 0.639 0.701
Cl 0.545 0.251 0.286
Cl 0.259 0.360 0.890
Cl 0.769 0.559 0.421
Cl 0.526 0.037 0.799
Cl 0.118 0.748 0.242
Cl 0.277 0.223 0.628
Cl 0.541 0.904 0.543
Cl 0.467 0.480 0.491
Cl 0.924 0.882 0.090
Cl 0.957 0.403 0.572
Cl 0.392 0.765 0.111
Cl 0.097 0.943 0.734
Cl 0.729 0.562 0.170
Cl 0.947 0.615 0.853
Cl 0.596 0.679 0.899
Cl 0.744 0.369 0.931
Cl 0.674 0.353 0.689
Cl 0.115 0.349 0.331
Cl 0.200 0.022 0.970
Cl 0.885 0.009 0.546
Cl 0.319 0.398 0.125
Cs has 9 to 12 Cl at 3.17–3.88 Å; K has 8 to 10 Cl at 2.92–3.47 Å; Hg has 2 to 5 Cl at 2.29–2.82 Å; Au has 2 Cl at 2.25–2.29 Å.

VASP's OSZICAR for S70 at 5 GPa, and the stress from its OUTCAR, to which the script adds a correction for the finite basis (the Pulay stress):
       N       E                     dE             d eps       ncg     rms          rms(c)
DAV:   1    -0.857358913810E+03   -0.85736E+03   -0.10483E+01  8504   0.140E+01    0.795E+00
DAV:   2    -0.857363896006E+03   -0.49822E-02   -0.68341E-01 10016   0.398E+00    0.531E+00
DAV:   3    -0.857371243524E+03   -0.73475E-02   -0.16428E-01 10616   0.202E+00    0.144E+00
DAV:   4    -0.857371622666E+03   -0.37914E-03   -0.23792E-02 10376   0.817E-01    0.734E-01
DAV:   5    -0.857371505748E+03    0.11692E-03   -0.59054E-03 10448   0.444E-01    0.307E-01
DAV:   6    -0.857371526798E+03   -0.21050E-04   -0.12800E-03 10272   0.231E-01    0.109E-01
DAV:   7    -0.857371531237E+03   -0.44392E-05   -0.15527E-04  7632   0.480E-02    0.445E-02
DAV:   8    -0.857371537466E+03   -0.62285E-05   -0.16164E-05  4528   0.496E-02
   1 F= -.85737154E+03 E0= -.85737154E+03  d E =-.467320E-38
  in kB      50.04685    49.85209    49.80608    -0.03943    -0.04491    -0.10258
  external pressure =       49.90 kB  Pullay stress =        0.00 kB

S252 at 5 GPa, as DFT relaxed it:
P1; a 8.722, b 10.964, c 11.754, α 87.9, β 88.5, γ 72.4
Cs 0.942 0.906 0.421
Cs 0.636 0.220 0.717
Cs 0.279 0.585 0.051
K 0.854 0.677 0.165
K 0.397 0.799 0.253
K 0.172 0.381 0.831
K 0.725 0.458 0.962
Hg 0.943 0.812 0.766
Hg 0.486 0.895 0.864
Hg 0.011 0.029 0.002
Hg 0.401 0.038 0.541
Hg 0.571 0.122 0.109
Hg 0.142 0.227 0.210
Hg 0.672 0.333 0.342
Hg 0.239 0.465 0.449
Hg 0.766 0.600 0.573
Au 0.955 0.236 0.509
Au 0.409 0.684 0.669
Cl 0.614 0.528 0.201
Cl 0.055 0.865 0.146
Cl 0.742 0.978 0.922
Cl 0.167 0.639 0.315
Cl 0.641 0.941 0.232
Cl 0.305 0.052 0.054
Cl 0.703 0.723 0.404
Cl 0.221 0.057 0.350
Cl 0.839 0.176 0.208
Cl 0.332 0.834 0.526
Cl 0.608 0.123 0.463
Cl 0.385 0.321 0.260
Cl 0.997 0.063 0.633
Cl 0.252 0.301 0.590
Cl 0.950 0.408 0.387
Cl 0.337 0.083 0.760
Cl 0.846 0.438 0.713
Cl 0.540 0.462 0.506
Cl 0.949 0.215 0.884
Cl 0.443 0.519 0.798
Cl 0.074 0.645 0.610
Cl 0.493 0.296 0.976
Cl 0.936 0.633 0.911
Cl 0.683 0.860 0.664
Cl 0.038 0.406 0.085
Cl 0.550 0.735 0.008
Cl 0.180 0.844 0.852
Cs has 10 or 11 Cl at 3.20–3.72 Å; K has 8 or 9 Cl at 2.95–3.47 Å; Hg has 2 to 6 Cl at 2.33–2.86 Å; Au has 2 Cl at 2.27–2.32 Å.

VASP's OSZICAR for S252 at 5 GPa, and the stress from its OUTCAR, to which the script adds a correction for the finite basis (the Pulay stress):
       N       E                     dE             d eps       ncg     rms          rms(c)
DAV:   1    -0.857130385691E+03   -0.85713E+03   -0.11041E+01  8576   0.145E+01    0.776E+00
DAV:   2    -0.857119772221E+03    0.10613E-01   -0.71193E-01 10512   0.482E+00    0.508E+00
DAV:   3    -0.857122858526E+03   -0.30863E-02   -0.20130E-01 10752   0.279E+00    0.158E+00
DAV:   4    -0.857122001054E+03    0.85747E-03   -0.42628E-02 10256   0.118E+00    0.103E+00
DAV:   5    -0.857122168759E+03   -0.16771E-03   -0.10792E-02 10640   0.551E-01    0.352E-01
DAV:   6    -0.857122011703E+03    0.15706E-03   -0.18712E-03 10424   0.394E-01    0.136E-01
DAV:   7    -0.857122025629E+03   -0.13926E-04   -0.43563E-04  9256   0.894E-02    0.659E-02
DAV:   8    -0.857122020355E+03    0.52744E-05   -0.40714E-05  5376   0.620E-02
   1 F= -.85712202E+03 E0= -.85712202E+03  d E =-.340300E-18
  in kB      49.67293    49.80671    49.36927     0.02104     0.11724     0.01412
  external pressure =       49.62 kB  Pullay stress =        0.00 kB

S233 at 5 GPa, as DFT relaxed it:
P1; a 8.727, b 10.927, c 11.801, α 87.2, β 87.8, γ 72.5
Cs 0.930 0.898 0.429
Cs 0.617 0.222 0.724
Cs 0.269 0.574 0.056
K 0.838 0.680 0.164
K 0.387 0.771 0.285
K 0.171 0.351 0.850
K 0.704 0.466 0.960
Hg 0.957 0.796 0.772
Hg 0.462 0.908 0.892
Hg 0.999 0.019 0.014
Hg 0.418 0.983 0.526
Hg 0.563 0.115 0.117
Hg 0.118 0.224 0.221
Hg 0.649 0.329 0.352
Hg 0.227 0.452 0.458
Hg 0.790 0.568 0.569
Au 0.954 0.204 0.529
Au 0.542 0.691 0.735
Cl 0.607 0.517 0.206
Cl 0.056 0.856 0.159
Cl 0.739 0.963 0.928
Cl 0.141 0.620 0.320
Cl 0.617 0.934 0.242
Cl 0.281 0.077 0.049
Cl 0.703 0.707 0.411
Cl 0.205 0.043 0.349
Cl 0.820 0.163 0.227
Cl 0.312 0.809 0.547
Cl 0.587 0.110 0.479
Cl 0.373 0.307 0.267
Cl 0.976 0.036 0.658
Cl 0.244 0.292 0.600
Cl 0.941 0.376 0.403
Cl 0.335 0.069 0.755
Cl 0.856 0.413 0.718
Cl 0.527 0.462 0.513
Cl 0.922 0.209 0.902
Cl 0.421 0.537 0.789
Cl 0.067 0.639 0.614
Cl 0.495 0.292 0.983
Cl 0.928 0.620 0.913
Cl 0.678 0.839 0.676
Cl 0.014 0.405 0.097
Cl 0.528 0.741 0.034
Cl 0.179 0.835 0.870
Cs has 10 or 11 Cl at 3.24–3.74 Å; K has 8 or 9 Cl at 2.97–3.63 Å; Hg has 2 to 6 Cl at 2.34–2.94 Å; Au has 2 Cl at 2.29–2.34 Å.

VASP's OSZICAR for S233 at 5 GPa, and the stress from its OUTCAR, to which the script adds a correction for the finite basis (the Pulay stress):
       N       E                     dE             d eps       ncg     rms          rms(c)
DAV:   1    -0.857140515300E+03   -0.85714E+03   -0.11078E+01  8304   0.133E+01    0.666E+00
DAV:   2    -0.857136026909E+03    0.44884E-02   -0.73953E-01 10704   0.490E+00    0.494E+00
DAV:   3    -0.857136059147E+03   -0.32239E-04   -0.17580E-01 10768   0.267E+00    0.203E+00
DAV:   4    -0.857136553245E+03   -0.49410E-03   -0.38406E-02 10400   0.118E+00    0.837E-01
DAV:   5    -0.857137306823E+03   -0.75358E-03   -0.90616E-03 10984   0.374E-01    0.370E-01
DAV:   6    -0.857136849165E+03    0.45766E-03   -0.22804E-03 10240   0.486E-01    0.114E-01
DAV:   7    -0.857136897384E+03   -0.48219E-04   -0.86774E-04  8856   0.921E-02    0.837E-02
DAV:   8    -0.857136890940E+03    0.64445E-05   -0.61230E-05  5816   0.750E-02
   1 F= -.85713689E+03 E0= -.85713689E+03  d E =-.254007E-30
  in kB      49.54007    49.56300    49.34716     0.11877     0.01705     0.08226
  external pressure =       49.48 kB  Pullay stress =        0.00 kB

Au at 5 GPa, as DFT relaxed it:
Fm-3m; a 4.064, b 4.064, c 4.064, α 90.0, β 90.0, γ 90.0
Au 4b 0.500 0.000 0.000
Au has 12 neighbours at 2.87 Å.

VASP's OSZICAR for Au at 5 GPa, and the stress from its OUTCAR, to which the script adds a correction for the finite basis (the Pulay stress):
       N       E                     dE             d eps       ncg     rms          rms(c)
DAV:   1    -0.494329528608E+02   -0.49433E+02   -0.59510E-01  8040   0.126E+01    0.528E+00
DAV:   2    -0.494201885982E+02    0.12764E-01   -0.84858E-03  7920   0.176E+00    0.349E+00
DAV:   3    -0.494195469846E+02    0.64161E-03   -0.33742E-03  7928   0.841E-01    0.624E-01
DAV:   4    -0.494194252198E+02    0.12176E-03   -0.28047E-04  7376   0.450E-01    0.304E-02
DAV:   5    -0.494194348529E+02   -0.96331E-05   -0.14398E-05  6760   0.379E-02    0.184E-02
DAV:   6    -0.494194370409E+02   -0.21880E-05   -0.35149E-07  6280   0.139E-02    0.121E-03
DAV:   7    -0.494194371114E+02   -0.70514E-07   -0.77742E-08  3816   0.277E-03
   1 F= -.49419437E+02 E0= -.49418959E+02  d E =-.955955E-03
  in kB      51.37841    51.37841    51.37841     0.00000    -0.00000     0.00000
  external pressure =       51.38 kB  Pullay stress =        0.00 kB

CsHg5Cl11 at 5 GPa, as DFT relaxed it:
C2/m; a 11.007, b 13.087, c 6.302, α 90.0, β 118.8, γ 90.0
Cs 2c 0.000 0.000 0.500
Hg 8j 0.811 0.173 0.807
Hg 2d 0.500 0.000 0.500
Cl 8j 0.299 0.878 0.601
Cl 8j 0.572 0.270 0.788
Cl 2a 0.000 0.000 0.000
Cl 4i 0.344 0.000 0.088
Cs has 10 Cl at 3.15–3.43 Å; Hg has 2 Cl at 2.32–2.36 Å.

VASP's OSZICAR for CsHg5Cl11 at 5 GPa, and the stress from its OUTCAR, to which the script adds a correction for the finite basis (the Pulay stress):
       N       E                     dE             d eps       ncg     rms          rms(c)
DAV:   1    -0.349459485483E+03   -0.34946E+03   -0.42426E+00  4268   0.138E+01    0.370E+00
DAV:   2    -0.349437892184E+03    0.21593E-01   -0.21582E-01  5040   0.419E+00    0.241E+00
DAV:   3    -0.349441159262E+03   -0.32671E-02   -0.60418E-02  4540   0.170E+00    0.938E-01
DAV:   4    -0.349440719826E+03    0.43944E-03   -0.10374E-02  4824   0.103E+00    0.587E-01
DAV:   5    -0.349441055910E+03   -0.33608E-03   -0.21784E-03  4380   0.174E-01    0.199E-01
DAV:   6    -0.349440933413E+03    0.12250E-03   -0.46392E-04  4808   0.247E-01    0.810E-02
DAV:   7    -0.349440943184E+03   -0.97707E-05   -0.13276E-04  4384   0.448E-02    0.519E-02
DAV:   8    -0.349440947213E+03   -0.40293E-05   -0.50608E-06  2408   0.182E-02
   1 F= -.34944095E+03 E0= -.34944095E+03  d E =-.759657E-23
  in kB      49.32628    49.31840    49.39992     0.00000     0.00000     0.08372
  external pressure =       49.35 kB  Pullay stress =        0.00 kB

CsHg2Cl5 at 5 GPa, as DFT relaxed it:
P21/m; a 7.731, b 5.643, c 9.287, α 90.0, β 104.7, γ 90.0
Cs 2e 0.020 0.250 0.718
Hg 2e 0.526 0.750 0.626
Hg 2e 0.318 0.750 0.996
Cl 2e 0.579 0.250 0.712
Cl 2e 0.995 0.250 0.082
Cl 2e 0.801 0.750 0.568
Cl 2e 0.238 0.750 0.656
Cl 2e 0.376 0.250 0.030
Cs has 11 Cl at 3.30–3.54 Å; Hg has 2 or 3 Cl at 2.31–2.63 Å.

VASP's OSZICAR for CsHg2Cl5 at 5 GPa, and the stress from its OUTCAR, to which the script adds a correction for the finite basis (the Pulay stress):
       N       E                     dE             d eps       ncg     rms          rms(c)
DAV:   1    -0.323631589112E+03   -0.32363E+03   -0.39452E+00  4246   0.134E+01    0.375E+00
DAV:   2    -0.323616871091E+03    0.14718E-01   -0.19119E-01  5080   0.411E+00    0.246E+00
DAV:   3    -0.323619441004E+03   -0.25699E-02   -0.60697E-02  4726   0.190E+00    0.908E-01
DAV:   4    -0.323618781132E+03    0.65987E-03   -0.12524E-02  4816   0.112E+00    0.588E-01
DAV:   5    -0.323619248427E+03   -0.46730E-03   -0.29969E-03  4864   0.242E-01    0.246E-01
DAV:   6    -0.323619063032E+03    0.18539E-03   -0.66866E-04  4848   0.317E-01    0.892E-02
DAV:   7    -0.323619082237E+03   -0.19204E-04   -0.23782E-04  4792   0.622E-02    0.748E-02
DAV:   8    -0.323619085937E+03   -0.37007E-05   -0.83285E-06  2712   0.312E-02
   1 F= -.32361909E+03 E0= -.32361909E+03  d E =-.143401E-31
  in kB      49.64040    49.30983    49.47163     0.00000     0.00000     0.03117
  external pressure =       49.47 kB  Pullay stress =        0.00 kB

KHgCl3 at 5 GPa, as DFT relaxed it:
Pnma; a 8.091, b 4.033, c 13.780, α 90.0, β 90.0, γ 90.0
K 4c 0.583 0.750 0.325
Hg 4c 0.177 0.250 0.440
Cl 4c 0.032 0.250 0.611
Cl 4c 0.347 0.750 0.514
Cl 4c 0.191 0.750 0.778
K has 9 Cl at 3.04–3.24 Å; Hg has 6 Cl at 2.48–2.72 Å.

VASP's OSZICAR for KHgCl3 at 5 GPa, and the stress from its OUTCAR, to which the script adds a correction for the finite basis (the Pulay stress):
       N       E                     dE             d eps       ncg     rms          rms(c)
DAV:   1    -0.324215545878E+03   -0.32422E+03   -0.42778E+00  5488   0.125E+01    0.280E+00
DAV:   2    -0.324209667749E+03    0.58781E-02   -0.30992E-01  6504   0.351E+00    0.224E+00
DAV:   3    -0.324208889014E+03    0.77873E-03   -0.35589E-02  6776   0.103E+00    0.168E+00
DAV:   4    -0.324209911672E+03   -0.10227E-02   -0.52902E-03  6504   0.320E-01    0.631E-01
DAV:   5    -0.324210245732E+03   -0.33406E-03   -0.29770E-03  5944   0.345E-01    0.263E-01
DAV:   6    -0.324210273528E+03   -0.27796E-04   -0.50098E-04  6760   0.109E-01    0.140E-01
DAV:   7    -0.324210236926E+03    0.36603E-04   -0.13614E-04  5376   0.571E-02    0.111E-01
DAV:   8    -0.324210236950E+03   -0.24509E-07   -0.35620E-05  4560   0.413E-02
   1 F= -.32421024E+03 E0= -.32421024E+03  d E =-.675615E-25
  in kB      49.15979    49.80979    50.05823     0.00000     0.00000     0.00000
  external pressure =       49.68 kB  Pullay stress =        0.00 kB

CsAuCl4 at 5 GPa, as DFT relaxed it:
C2; a 17.578, b 5.776, c 13.324, α 90.0, β 119.0, γ 90.0
Cs 2a 0.000 0.031 0.000
Cs 4c 0.228 0.246 0.748
Cs 2b 0.000 0.443 0.500
Au 4c 0.867 0.096 0.628
Au 4c 0.117 0.639 0.878
Cl 4c 0.326 0.744 0.753
Cl 4c 0.906 0.945 0.502
Cl 4c 0.605 0.017 0.032
Cl 4c 0.921 0.774 0.742
Cl 4c 0.045 0.310 0.779
Cl 4c 0.815 0.422 0.517
Cl 4c 0.873 0.762 0.276
Cl 4c 0.810 0.963 0.021
Cs has 10 to 12 Cl at 3.24–3.82 Å; Au has 4 Cl at 2.27–2.31 Å.

VASP's OSZICAR for CsAuCl4 at 5 GPa, and the stress from its OUTCAR, to which the script adds a correction for the finite basis (the Pulay stress):
       N       E                     dE             d eps       ncg     rms          rms(c)
DAV:   1    -0.421631039623E+03   -0.42163E+03   -0.65836E+00  5640   0.100E+01    0.520E+00
DAV:   2    -0.421557006078E+03    0.74034E-01   -0.46973E-01  6600   0.962E+00    0.550E+00
DAV:   3    -0.421563172227E+03   -0.61661E-02   -0.10697E-01  6544   0.152E+00    0.473E+00
DAV:   4    -0.421598108639E+03   -0.34936E-01   -0.10401E-01  7032   0.500E+00    0.144E+00
DAV:   5    -0.421564731596E+03    0.33377E-01   -0.41791E-02  6608   0.382E+00    0.460E-01
DAV:   6    -0.421565401464E+03   -0.66987E-03   -0.31006E-02  7312   0.801E-01    0.255E-01
DAV:   7    -0.421565658865E+03   -0.25740E-03   -0.10473E-03  7016   0.228E-01    0.197E-01
DAV:   8    -0.421565468314E+03    0.19055E-03   -0.49650E-04  7192   0.309E-01    0.134E-01
DAV:   9    -0.421565492568E+03   -0.24254E-04   -0.25435E-04  7208   0.836E-02    0.472E-02
DAV:  10    -0.421565493186E+03   -0.61816E-06   -0.45841E-06  3200   0.277E-02
   1 F= -.42156549E+03 E0= -.42156549E+03  d E =-.929642E-52
  in kB      50.38759    50.12362    50.62017     0.00000    -0.00000     0.27072
  external pressure =       50.38 kB  Pullay stress =        0.00 kB
